# A search for the first reaction for S6: PtPb3Cl10

Its self-consistent runs, the preliminary ones and those for corrections included. Energies and band edges depend on the cutoff and k-points, and different programs and functionals share no zero
| Program | Functional | Cutoff (eV) | Cell | Å³/atom | k-points | Energy (eV) | Pressure (GPa) | Largest force (eV/Å) |
| --- | --- | --- | --- | --- | --- | --- | --- | --- |
| VASP | r2scan+rvv10 (spin) | 500 | Pb4Cl8 | 26.888 | 8 | −285.51118 |  | 0.0285 |
| VASP | r2scan+rvv10 | 600 | Pb4Cl8 | 25.829 | 6 | −285.58023 | −0.005 | 0.0029 |
| VASP | r2scan+rvv10 | 600 | Pb4Cl8 | 25.829 | 18 | −285.58314 | 0.064 | 0.0036 |
| VASP | r2scan+rvv10 (spin) | 500 | Pt2Pb2Cl12 | 25.897 | 7 | −297.76150 |  | 0.0985 |
| VASP | r2scan+rvv10 | 600 | Pt2Pb2Cl12 | 25.038 | 5 | −297.96430 | 0.009 | 0.0090 |
| VASP | r2scan+rvv10 | 600 | Pt2Pb2Cl12 | 25.010 | 5 | −297.96437 | 0.005 | 0.0007 |
| VASP | r2scan+rvv10 | 600 | Pt2Pb2Cl12 | 25.010 | 24 | −297.96611 | 0.079 | 0.0021 |
| VASP | r2scan+rvv10 (spin) | 500 | Sr4Ti3O10 | 12.629 | 6 | −239.85817 |  | 0.1209 |
| VASP | r2scan+rvv10 | 600 | Sr4Ti3O10 | 12.515 | 6 | −239.90950 | 0.062 | 0.0110 |
| VASP | r2scan+rvv10 | 600 | Sr4Ti3O10 | 12.515 | 21 | −239.91452 | 0.030 | 0.0131 |
| VASP | r2scan+rvv10 (spin) | 500 | Sr3Ti6O15 | 12.207 | 9 | −317.57093 |  | 0.1119 |
| VASP | r2scan+rvv10 | 600 | Sr3Ti6O15 | 12.085 | 6 | −317.65972 | 0.056 | 0.0210 |
| VASP | r2scan+rvv10 | 600 | Sr3Ti6O15 | 12.085 | 29 | −317.66155 | 0.043 | 0.0216 |
| VASP | r2scan+rvv10 (spin) | 500 | Sr2Ti2O6 | 11.924 | 12 | −138.81966 |  | 0.0113 |
| VASP | r2scan+rvv10 | 600 | Sr2Ti2O6 | 11.824 | 6 | −138.82497 | 0.016 | 0.0024 |
| VASP | r2scan+rvv10 | 600 | Sr2Ti2O6 | 11.824 | 27 | −138.84486 | −0.048 | 0.0079 |
| VASP | r2scan+rvv10 (spin) | 500 | Sr1Ti1O3 | 11.953 | 10 | −69.40312 |  | 0.0000 |
| VASP | r2scan+rvv10 | 600 | Sr1Ti1O3 | 11.838 | 8 | −69.41025 | 0.042 | 0.0000 |
| VASP | r2scan+rvv10 | 600 | Sr1Ti1O3 | 11.838 | 28 | −69.42068 | −0.004 | 0.0000 |
| VASP | r2scan+rvv10 (spin) | 500 | Sr4Ti4O12 | 11.917 | 10 | −277.63414 |  | 0.0083 |
| VASP | r2scan+rvv10 | 600 | Sr4Ti4O12 | 11.824 | 8 | −277.65443 | 0.029 | 0.0086 |
| VASP | r2scan+rvv10 | 600 | Sr4Ti4O12 | 11.824 | 26 | −277.68854 | 0.001 | 0.0086 |
| VASP | r2scan+rvv10 (spin) | 500 | Sr1Cl2 | 28.430 | 8 | −39.74294 |  | 0.0000 |
| VASP | r2scan+rvv10 | 600 | Sr1Cl2 | 27.998 | 8 | −39.74831 | −0.010 | 0.0000 |
| VASP | r2scan+rvv10 | 600 | Sr1Cl2 | 27.998 | 16 | −39.74834 | 0.054 | 0.0000 |
| VASP | r2scan+rvv10 (spin) | 500 | Pt2O4 | 10.740 | 20 | −129.20267 |  | 0.1480 |
| VASP | r2scan+rvv10 | 600 | Pt2O4 | 10.629 | 20 | −129.21823 | 0.181 | 0.0192 |
| VASP | r2scan+rvv10 | 600 | Pt2O4 | 10.629 | 84 | −129.21918 | 0.134 | 0.0198 |
| VASP | r2scan+rvv10 | 600 | Pt2O4 | 10.629 | 63 | −129.21937 | 0.137 | 0.0199 |
| VASP | r2scan+rvv10 (spin) | 500 | Ti4O8 | 10.222 | 16 | −146.40333 |  | 0.0331 |
| VASP | r2scan+rvv10 | 600 | Ti4O8 | 10.145 | 12 | −146.45188 | 0.024 | 0.0082 |
| VASP | r2scan+rvv10 | 600 | Ti4O8 | 10.145 | 39 | −146.45347 | 0.033 | 0.0082 |
| VASP | r2scan+rvv10 (spin) | 500 | Sr4Pb1Cl10 | 28.499 | 6 | −230.26907 |  | 0.0130 |
| VASP | r2scan+rvv10 | 600 | Sr4Pb1Cl10 | 28.007 | 6 | −230.30171 | −0.017 | 0.0011 |
| VASP | r2scan+rvv10 | 600 | Sr4Pb1Cl10 | 28.007 | 9 | −230.30257 | 0.055 | 0.0018 |
| VASP | r2scan+rvv10 (spin) | 500 | Sr10Cl20 | 27.607 | 5 | −397.52460 |  | 0.0449 |
| VASP | r2scan+rvv10 | 600 | Sr10Cl20 | 26.909 | 3 | −397.60434 | 0.050 | 0.0081 |
| VASP | r2scan+rvv10 | 600 | Sr10Cl20 | 26.909 | 8 | −397.60820 | 0.094 | 0.0077 |
| VASP | r2scan+rvv10 (spin) | 500 | Sr2Pt2Cl12 | 25.642 | 7 | −234.56162 |  | 0.1288 |
| VASP | r2scan+rvv10 | 600 | Sr2Pt2Cl12 | 24.840 | 5 | −234.69658 | −0.033 | 0.0175 |
| VASP | r2scan+rvv10 | 600 | Sr2Pt2Cl12 | 24.837 | 5 | −234.69679 | −0.002 | 0.0013 |
| VASP | r2scan+rvv10 | 600 | Sr2Pt2Cl12 | 24.837 | 24 | −234.69717 | 0.086 | 0.0013 |
| VASP | r2scan+rvv10 (spin) | 500 | Ti8O16 | 10.725 | 8 | −292.72990 |  | 0.1149 |
| VASP | r2scan+rvv10 | 600 | Ti8O16 | 10.644 | 8 | −292.81670 | 0.090 | 0.0225 |
| VASP | r2scan+rvv10 | 600 | Ti8O16 | 10.644 | 24 | −292.81963 | 0.083 | 0.0201 |
